# Phonons of KZnF3 in DFT: K8MnZn2Co2Cu2PtF24

Calculated with VASP (r²SCAN+rVV10) and phonopy.

## The displacements

| Run | Atom | Displacement (Å) | Energy above the undisplaced cell (meV) | Restoring force over displacement (eV/Å²) | Electronic steps |
| --- | --- | --- | --- | --- | --- |
| 1 | F 1 | 0.0141 0.0141 0.0000 | 0.51 | 7.452 | 15 |
| 2 | K 49 | 0.0141 0.0141 0.0000 | −0.49 | 2.634 | 5 |
| 3 | Zn 65 | 0.0141 0.0141 0.0000 | 2.11 | 12.198 | 5 |
| 4 | F 1 | −0.0141 −0.0141 0.0000 | 0.50 | 7.445 | 14 |
| 5 | K 49 | −0.0141 −0.0141 0.0000 | −0.49 | 2.635 | 5 |
| 6 | Zn 65 | −0.0141 −0.0141 0.0000 | 2.11 | 12.197 | 32 |

## The run that the report quotes

```
DAV:   9    -0.630625487975E+03    0.23299E-03   -0.77598E-04  1192   0.419E-01    0.547E-02
DAV:  10    -0.630625429098E+03    0.58877E-04   -0.84266E-05  1048   0.205E-01    0.444E-02
DAV:  11    -0.630625375889E+03    0.53209E-04   -0.60423E-05  1096   0.152E-01    0.312E-02
DAV:  12    -0.630625327466E+03    0.48423E-04   -0.47051E-05   832   0.199E-01    0.180E-02
DAV:  13    -0.630625303762E+03    0.23704E-04   -0.62525E-05   984   0.188E-01    0.338E-03
DAV:  14    -0.630625307146E+03   -0.33838E-05   -0.27157E-05  1000   0.214E-02    0.201E-03
DAV:  15    -0.630625307622E+03   -0.47564E-06   -0.71100E-07   600   0.470E-03
   1 F= -.63062531E+03 E0= -.63062531E+03  d E =-.142410E-27
```

```
  FREE ENERGIE OF THE ION-ELECTRON SYSTEM (eV)
  ---------------------------------------------------
  free  energy   TOTEN  =      -630.62530762 eV

  energy  without entropy=     -630.62530762  energy(sigma->0) =     -630.62530762
 POSITION                                       TOTAL-FORCE (eV/Angst)
 -----------------------------------------------------------------------------------
      8.07599      2.02961     -6.04639        -0.176252     -0.034523      0.000000
      4.03093      2.01546      2.01546         0.003380     -0.000836     -0.000000
      8.06185      2.01546      2.01546         0.000610      0.000261     -0.000000
     12.09278      2.01546      2.01546         0.003461     -0.000809     -0.000000
     16.12370      6.04639      2.01546        -0.003316      0.001733      0.000000
     12.09278      6.04639     -6.04639         0.005817      0.003321      0.000000
      8.06185      6.04639      2.01546        -0.002952      0.001748     -0.000000
     12.09278      6.04639      2.01546         0.001262     -0.001236     -0.000000
      8.06185      2.01546     -2.01546        -0.002883     -0.000722      0.000007
     12.09278      2.01546     -2.01546         0.003242     -0.000221      0.002232
      8.06185      2.01546      6.04639        -0.002883     -0.000722     -0.000007
      4.03093      2.01546     -2.01546         0.003242     -0.000221     -0.002232
      8.06185      6.04639     -2.01546        -0.001187      0.000934      0.001267
     12.09278      6.04639     -2.01546         0.001107      0.000229     -0.000006
     16.12370      6.04639     -2.01546        -0.001187      0.000934     -0.001267
     12.09278      6.04639      6.04639         0.001107      0.000229      0.000006
      2.01546      2.01546      0.00000         0.006620     -0.002893     -0.020690
      6.04639      2.01546      0.00000         0.000611      0.000004     -0.001005
     10.07731      2.01546      0.00000         0.000591      0.000000      0.001044
     14.10824      2.01546     -0.00000         0.006609     -0.002791      0.020470
     18.13917      6.04639     -0.00000         0.000489      0.001844     -0.002305
      6.04639      6.04639      0.00000         0.000502      0.001820      0.001928
     10.07731      6.04639      0.00000        -0.000610     -0.000263     -0.000003
     14.10824      6.04639      0.00000        -0.000599     -0.000268      0.000005
     10.07731      2.01546     -4.03093         0.006620     -0.002893      0.020690
      6.04639      2.01546      4.03093         0.000611      0.000004      0.001005
     10.07731      2.01546      4.03093         0.000591      0.000000     -0.001044
      6.04639      2.01546     -4.03093         0.006609     -0.002791     -0.020470
     10.07731      6.04639     -4.03093         0.000489      0.001844      0.002305
     14.10824      6.04639     -4.03093         0.000502      0.001820     -0.001928
     10.07731      6.04639      4.03093        -0.000610     -0.000263      0.000003
     14.10824      6.04639      4.03093        -0.000599     -0.000268     -0.000005
      2.01546      0.00000      2.01546        -0.001520     -0.013858     -0.000000
      6.04639      0.00000      2.01546         0.000267     -0.000573     -0.000000
     10.07731      0.00000      2.01546         0.000942      0.001837     -0.000000
      6.04639      0.00000     -6.04639         0.014420      0.026742     -0.000000
     10.07731      4.03093     -6.04639         0.014999      0.027506     -0.000000
      6.04639      4.03093      2.01546         0.000959      0.001674     -0.000000
     10.07731      4.03093      2.01546         0.000257     -0.000436     -0.000000
     14.10824      4.03093      2.01546        -0.001382     -0.013807      0.000000
     10.07731      0.00000     -2.01546        -0.000317     -0.001070      0.000506
      6.04639      0.00000      6.04639         0.000217      0.000782      0.001594
      2.01546      0.00000     -2.01546        -0.000317     -0.001070     -0.000506
      6.04639      0.00000     -2.01546         0.000217      0.000782     -0.001594
     10.07731      4.03093     -2.01546         0.000209      0.001023      0.001599
     14.10824      4.03093     -2.01546        -0.000311     -0.000827      0.000492
     10.07731      4.03093      6.04639         0.000209      0.001023     -0.001599
      6.04639      4.03093     -2.01546        -0.000311     -0.000827     -0.000492
      0.00000      0.00000      0.00000         0.004778      0.001579     -0.001326
      4.03093      0.00000      0.00000        -0.001196      0.001312      0.001020
      8.06185      0.00000      0.00000         0.000175     -0.000538      0.000466
     12.09278      0.00000     -0.00000        -0.002777     -0.001264     -0.001653
     16.12370      4.03093     -0.00000         0.004707      0.001852      0.001189
      4.03093      4.03093      0.00000        -0.002814     -0.001320      0.001670
      8.06185      4.03093      0.00000         0.000224     -0.000469     -0.000410
     12.09278      4.03093      0.00000        -0.001232      0.001355     -0.000996
      8.06185      0.00000     -4.03093         0.004778      0.001579      0.001326
      4.03093      0.00000      4.03093        -0.001196      0.001312     -0.001020
      8.06185      0.00000      4.03093         0.000175     -0.000538     -0.000466
      4.03093      0.00000     -4.03093        -0.002777     -0.001264      0.001653
      8.06185      4.03093     -4.03093         0.004707      0.001852     -0.001189
     12.09278      4.03093     -4.03093        -0.002814     -0.001320     -0.001670
      8.06185      4.03093      4.03093         0.000224     -0.000469      0.000410
     12.09278      4.03093      4.03093        -0.001232      0.001355      0.000996
     10.07731      2.01546     -6.04639         0.058792      0.007849     -0.000000
      6.04639      2.01546      2.01546        -0.002928     -0.000524     -0.000000
     10.07731      2.01546      2.01546        -0.002935     -0.000515      0.000000
     14.10824      2.01546      2.01546         0.052779      0.008756     -0.000000
     18.13917      6.04639      2.01546        -0.001814     -0.010233     -0.000000
     14.10824      6.04639     -6.04639        -0.001829     -0.010111      0.000000
     10.07731      6.04639      2.01546         0.002083      0.002962     -0.000000
     14.10824      6.04639      2.01546         0.002061      0.003008     -0.000000
     10.07731      2.01546     -2.01546         0.000147      0.000813     -0.006585
     14.10824      2.01546     -2.01546         0.000128      0.000812     -0.006577
     10.07731      2.01546      6.04639         0.000147      0.000813      0.006585
      6.04639      2.01546     -2.01546         0.000128      0.000812      0.006577
     10.07731      6.04639     -2.01546        -0.000005     -0.000852     -0.001695
     14.10824      6.04639     -2.01546        -0.000007     -0.000829      0.001698
     18.13917      6.04639     -2.01546        -0.000005     -0.000852      0.001695
     14.10824      6.04639      6.04639        -0.000007     -0.000829     -0.001698
 -----------------------------------------------------------------------------------
    total drift:                                0.002071      0.000351      0.000000
```

## Frequencies at the wave vectors that the supercell holds, in THz

(0.500, 0.500, 0.500): 1.61 1.61 1.61 4.07 4.07 4.07 7.41 7.41 7.41 7.43 7.43 7.43 9.23 9.23 16.59

(0.500, 0.000, 0.500): 1.78 3.41 3.77 3.77 3.79 5.37 5.37 5.42 5.42 7.96 8.09 8.09 9.24 13.24 15.55

(0.500, 0.000, 0.000): 2.83 2.83 3.40 3.40 4.83 5.07 5.35 5.35 5.46 5.46 5.86 9.24 13.35 13.35 14.07

(0.250, −0.250, −0.250): 2.87 2.87 3.60 3.78 4.04 4.04 5.43 5.79 5.79 6.72 6.72 8.42 11.72 11.72 16.09
